# Phonons of S251 in DFT: Ba2Ge3Br16

Calculated with VASP (r²SCAN+rVV10) and phonopy.

## The displacements

| Run | Atom | Displacement (Å) | Energy above the undisplaced cell (meV) | Restoring force over displacement (eV/Å²) | Electronic steps |
| --- | --- | --- | --- | --- | --- |
| 1 | Ge 1 | 0.0002 −0.0114 −0.0164 | 3.71 | 16.601 | 12 |
| 2 | Ge 1 | −0.0002 −0.0114 0.0164 | 3.03 | 15.501 | 11 |
| 3 | Ge 1 | −0.0198 0.0031 0.0000 | 3.53 | 17.706 | 12 |
| 4 | Ge 3 | 0.0002 −0.0114 −0.0164 | 3.01 | 15.801 | 11 |
| 5 | Ge 3 | −0.0002 −0.0114 0.0164 | 3.85 | 17.104 | 11 |
| 6 | Ge 3 | −0.0198 0.0031 0.0000 | 3.60 | 18.277 | 12 |
| 7 | Ge 5 | 0.0002 −0.0114 −0.0164 | 3.65 | 17.982 | 11 |
| 8 | Ge 5 | −0.0002 −0.0114 0.0164 | 3.73 | 18.232 | 11 |
| 9 | Ge 5 | −0.0198 0.0031 0.0000 | 3.51 | 17.258 | 12 |
| 10 | Br 7 | 0.0002 −0.0114 −0.0164 | 0.47 | 2.095 | 11 |
| 11 | Br 7 | −0.0002 −0.0114 0.0164 | 0.41 | 2.162 | 11 |
| 12 | Br 7 | −0.0198 0.0031 0.0000 | 0.50 | 2.229 | 11 |
| 13 | Br 9 | 0.0002 −0.0114 −0.0164 | 0.40 | 2.149 | 11 |
| 14 | Br 9 | −0.0002 −0.0114 0.0164 | 0.48 | 2.056 | 11 |
| 15 | Br 9 | −0.0198 0.0031 0.0000 | 0.38 | 2.154 | 11 |
| 16 | Br 11 | 0.0002 −0.0114 −0.0164 | 0.44 | 2.777 | 12 |
| 17 | Br 11 | −0.0002 −0.0114 0.0164 | 0.56 | 3.123 | 11 |
| 18 | Br 11 | −0.0198 0.0031 0.0000 | 0.42 | 2.004 | 12 |
| 19 | Br 13 | 0.0002 −0.0114 −0.0164 | 0.59 | 3.105 | 11 |
| 20 | Br 13 | −0.0002 −0.0114 0.0164 | 0.53 | 2.828 | 11 |
| 21 | Br 13 | −0.0198 0.0031 0.0000 | 0.42 | 2.175 | 11 |
| 22 | Br 15 | 0.0002 −0.0114 −0.0164 | 0.35 | 2.794 | 12 |
| 23 | Br 15 | −0.0002 −0.0114 0.0164 | 2.59 | 12.067 | 11 |
| 24 | Br 15 | −0.0198 0.0031 0.0000 | 0.36 | 2.096 | 12 |
| 25 | Br 17 | 0.0002 −0.0114 −0.0164 | 2.87 | 14.072 | 12 |
| 26 | Br 17 | −0.0002 −0.0114 0.0164 | 0.52 | 2.892 | 11 |
| 27 | Br 17 | −0.0198 0.0031 0.0000 | 0.26 | 1.748 | 12 |
| 28 | Br 19 | 0.0002 −0.0114 −0.0164 | 0.51 | 3.239 | 11 |
| 29 | Br 19 | −0.0002 −0.0114 0.0164 | 0.77 | 3.515 | 11 |
| 30 | Br 19 | −0.0198 0.0031 0.0000 | 1.53 | 7.065 | 12 |
| 31 | Br 21 | 0.0002 −0.0114 −0.0164 | 0.64 | 3.192 | 12 |
| 32 | Br 21 | −0.0002 −0.0114 0.0164 | 0.49 | 2.280 | 11 |
| 33 | Br 21 | −0.0198 0.0031 0.0000 | 2.38 | 11.890 | 11 |
| 34 | Br 23 | 0.0002 −0.0114 −0.0164 | 0.86 | 3.540 | 11 |
| 35 | Br 23 | −0.0002 −0.0114 0.0164 | 0.50 | 3.217 | 12 |
| 36 | Br 23 | −0.0198 0.0031 0.0000 | 2.05 | 10.866 | 11 |
| 37 | Br 25 | 0.0002 −0.0114 −0.0164 | 2.57 | 12.050 | 12 |
| 38 | Br 25 | −0.0002 −0.0114 0.0164 | 0.34 | 2.844 | 11 |
| 39 | Br 25 | −0.0198 0.0031 0.0000 | 0.43 | 1.835 | 11 |
| 40 | Br 27 | 0.0002 −0.0114 −0.0164 | 0.48 | 2.262 | 11 |
| 41 | Br 27 | −0.0002 −0.0114 0.0164 | 0.62 | 3.206 | 11 |
| 42 | Br 27 | −0.0198 0.0031 0.0000 | 1.55 | 7.952 | 11 |
| 43 | Br 29 | 0.0002 −0.0114 −0.0164 | 0.53 | 2.905 | 11 |
| 44 | Br 29 | −0.0002 −0.0114 0.0164 | 2.84 | 14.079 | 11 |
| 45 | Br 29 | −0.0198 0.0031 0.0000 | 0.46 | 1.779 | 11 |
| 46 | Br 31 | 0.0002 −0.0114 −0.0164 | 0.61 | 2.743 | 12 |
| 47 | Br 31 | −0.0002 −0.0114 0.0164 | 0.51 | 3.162 | 11 |
| 48 | Br 31 | −0.0198 0.0031 0.0000 | 1.99 | 10.510 | 11 |
| 49 | Br 33 | 0.0002 −0.0114 −0.0164 | 2.35 | 12.627 | 12 |
| 50 | Br 33 | −0.0002 −0.0114 0.0164 | 0.70 | 2.879 | 11 |
| 51 | Br 33 | −0.0198 0.0031 0.0000 | 0.25 | 1.889 | 11 |
| 52 | Br 35 | 0.0002 −0.0114 −0.0164 | 0.52 | 3.164 | 11 |
| 53 | Br 35 | −0.0002 −0.0114 0.0164 | 0.61 | 2.730 | 11 |
| 54 | Br 35 | −0.0198 0.0031 0.0000 | 1.70 | 7.726 | 12 |
| 55 | Br 37 | 0.0002 −0.0114 −0.0164 | 0.69 | 2.864 | 12 |
| 56 | Br 37 | −0.0002 −0.0114 0.0164 | 2.36 | 12.605 | 12 |
| 57 | Br 37 | −0.0198 0.0031 0.0000 | 0.50 | 1.735 | 11 |
| 58 | Ba 39 | 0.0002 −0.0114 −0.0164 | 0.65 | 3.444 | 12 |
| 59 | Ba 39 | −0.0002 −0.0114 0.0164 | 0.82 | 3.768 | 11 |
| 60 | Ba 39 | −0.0198 0.0031 0.0000 | 0.52 | 2.852 | 11 |
| 61 | Ba 41 | 0.0002 −0.0114 −0.0164 | 0.81 | 3.803 | 11 |
| 62 | Ba 41 | −0.0002 −0.0114 0.0164 | 0.64 | 3.443 | 11 |
| 63 | Ba 41 | −0.0198 0.0031 0.0000 | 0.62 | 2.922 | 11 |
| 64 | Ge 1 | −0.0002 0.0114 0.0164 | 3.32 | 18.560 | 12 |
| 65 | Ge 1 | 0.0002 0.0114 −0.0164 | 3.43 | 16.688 | 11 |
| 66 | Ge 1 | 0.0198 −0.0031 −0.0000 | 3.65 | 18.093 | 11 |
| 67 | Ge 3 | −0.0002 0.0114 0.0164 | 3.51 | 16.540 | 11 |
| 68 | Ge 3 | 0.0002 0.0114 −0.0164 | 3.42 | 19.032 | 11 |
| 69 | Ge 3 | 0.0198 −0.0031 −0.0000 | 3.72 | 18.168 | 11 |
| 70 | Ge 5 | −0.0002 0.0114 0.0164 | 3.28 | 16.634 | 11 |
| 71 | Ge 5 | 0.0002 0.0114 −0.0164 | 3.35 | 16.923 | 12 |
| 72 | Ge 5 | 0.0198 −0.0031 −0.0000 | 3.38 | 17.563 | 11 |
| 73 | Br 7 | −0.0002 0.0114 0.0164 | 0.37 | 2.115 | 11 |
| 74 | Br 7 | 0.0002 0.0114 −0.0164 | 0.46 | 2.123 | 12 |
| 75 | Br 7 | 0.0198 −0.0031 −0.0000 | 0.36 | 2.103 | 12 |
| 76 | Br 9 | −0.0002 0.0114 0.0164 | 0.45 | 2.080 | 12 |
| 77 | Br 9 | 0.0002 0.0114 −0.0164 | 0.36 | 2.103 | 11 |
| 78 | Br 9 | 0.0198 −0.0031 −0.0000 | 0.52 | 2.299 | 12 |
| 79 | Br 11 | −0.0002 0.0114 0.0164 | 0.67 | 2.823 | 11 |
| 80 | Br 11 | 0.0002 0.0114 −0.0164 | 0.67 | 3.052 | 11 |
| 81 | Br 11 | 0.0198 −0.0031 −0.0000 | 0.38 | 2.057 | 12 |
| 82 | Br 13 | −0.0002 0.0114 0.0164 | 0.65 | 3.116 | 11 |
| 83 | Br 13 | 0.0002 0.0114 −0.0164 | 0.60 | 2.823 | 11 |
| 84 | Br 13 | 0.0198 −0.0031 −0.0000 | 0.43 | 2.116 | 12 |
| 85 | Br 15 | −0.0002 0.0114 0.0164 | 0.78 | 2.858 | 11 |
| 86 | Br 15 | 0.0002 0.0114 −0.0164 | 2.03 | 11.036 | 12 |
| 87 | Br 15 | 0.0198 −0.0031 −0.0000 | 0.48 | 2.106 | 12 |
| 88 | Br 17 | −0.0002 0.0114 0.0164 | 2.51 | 12.866 | 12 |
| 89 | Br 17 | 0.0002 0.0114 −0.0164 | 0.64 | 2.922 | 11 |
| 90 | Br 17 | 0.0198 −0.0031 −0.0000 | 0.46 | 1.782 | 12 |
| 91 | Br 19 | −0.0002 0.0114 0.0164 | 0.78 | 3.192 | 11 |
| 92 | Br 19 | 0.0002 0.0114 −0.0164 | 0.63 | 3.479 | 11 |
| 93 | Br 19 | 0.0198 −0.0031 −0.0000 | 1.35 | 7.369 | 11 |
| 94 | Br 21 | −0.0002 0.0114 0.0164 | 0.64 | 3.222 | 11 |
| 95 | Br 21 | 0.0002 0.0114 −0.0164 | 0.41 | 2.220 | 11 |
| 96 | Br 21 | 0.0198 −0.0031 −0.0000 | 2.19 | 10.983 | 11 |
| 97 | Br 23 | −0.0002 0.0114 0.0164 | 0.54 | 3.483 | 12 |
| 98 | Br 23 | 0.0002 0.0114 −0.0164 | 0.78 | 3.200 | 11 |
| 99 | Br 23 | 0.0198 −0.0031 −0.0000 | 2.15 | 10.116 | 12 |
| 100 | Br 25 | −0.0002 0.0114 0.0164 | 2.04 | 11.022 | 11 |
| 101 | Br 25 | 0.0002 0.0114 −0.0164 | 0.80 | 2.815 | 12 |
| 102 | Br 25 | 0.0198 −0.0031 −0.0000 | 0.29 | 1.819 | 11 |
| 103 | Br 27 | −0.0002 0.0114 0.0164 | 0.42 | 2.218 | 11 |
| 104 | Br 27 | 0.0002 0.0114 −0.0164 | 0.66 | 3.220 | 12 |
| 105 | Br 27 | 0.0198 −0.0031 −0.0000 | 1.71 | 8.392 | 12 |
| 106 | Br 29 | −0.0002 0.0114 0.0164 | 0.63 | 2.907 | 11 |
| 107 | Br 29 | 0.0002 0.0114 −0.0164 | 2.54 | 12.845 | 12 |
| 108 | Br 29 | 0.0198 −0.0031 −0.0000 | 0.24 | 1.718 | 11 |
| 109 | Br 31 | −0.0002 0.0114 0.0164 | 0.49 | 2.740 | 11 |
| 110 | Br 31 | 0.0002 0.0114 −0.0164 | 0.76 | 3.197 | 12 |
| 111 | Br 31 | 0.0198 −0.0031 −0.0000 | 2.38 | 11.369 | 12 |
| 112 | Br 33 | −0.0002 0.0114 0.0164 | 2.92 | 13.737 | 11 |
| 113 | Br 33 | 0.0002 0.0114 −0.0164 | 0.46 | 2.898 | 12 |
| 114 | Br 33 | 0.0198 −0.0031 −0.0000 | 0.52 | 1.958 | 11 |
| 115 | Br 35 | −0.0002 0.0114 0.0164 | 0.75 | 3.197 | 12 |
| 116 | Br 35 | 0.0002 0.0114 −0.0164 | 0.48 | 2.747 | 12 |
| 117 | Br 35 | 0.0198 −0.0031 −0.0000 | 1.31 | 7.319 | 12 |
| 118 | Br 37 | −0.0002 0.0114 0.0164 | 0.46 | 2.865 | 12 |
| 119 | Br 37 | 0.0002 0.0114 −0.0164 | 2.91 | 13.763 | 12 |
| 120 | Br 37 | 0.0198 −0.0031 −0.0000 | 0.19 | 1.686 | 11 |
| 121 | Ba 39 | −0.0002 0.0114 0.0164 | 0.75 | 3.518 | 11 |
| 122 | Ba 39 | 0.0002 0.0114 −0.0164 | 0.68 | 3.741 | 12 |
| 123 | Ba 39 | 0.0198 −0.0031 −0.0000 | 0.60 | 2.748 | 12 |
| 124 | Ba 41 | −0.0002 0.0114 0.0164 | 0.69 | 3.729 | 12 |
| 125 | Ba 41 | 0.0002 0.0114 −0.0164 | 0.74 | 3.489 | 12 |
| 126 | Ba 41 | 0.0198 −0.0031 −0.0000 | 0.57 | 3.052 | 11 |

## The run that the report quotes

```
DAV:   6    -0.656806984008E+03    0.98847E-03   -0.29699E-03  3008   0.199E-01    0.475E-02
DAV:   7    -0.656807062711E+03   -0.78702E-04   -0.12667E-03  2536   0.906E-02    0.435E-02
DAV:   8    -0.656807016709E+03    0.46002E-04   -0.98503E-05  2704   0.361E-02    0.314E-02
DAV:   9    -0.656807006286E+03    0.10423E-04   -0.61801E-05  2192   0.264E-02    0.922E-03
DAV:  10    -0.656807011452E+03   -0.51664E-05   -0.42420E-05  2344   0.175E-02    0.584E-03
DAV:  11    -0.656807013551E+03   -0.20983E-05   -0.11473E-05  2056   0.976E-03    0.341E-03
DAV:  12    -0.656807012774E+03    0.77618E-06   -0.83158E-07  1280   0.472E-03
   1 F= -.65680701E+03 E0= -.65680701E+03  d E =-.316879E-23
```

```
  FREE ENERGIE OF THE ION-ELECTRON SYSTEM (eV)
  ---------------------------------------------------
  free  energy   TOTEN  =      -656.80701277 eV

  energy  without entropy=     -656.80701277  energy(sigma->0) =     -656.80701277
 POSITION                                       TOTAL-FORCE (eV/Angst)
 -----------------------------------------------------------------------------------
     -3.86444     -8.57023      0.04841        -0.005847      0.008829      0.013093
     -3.86444     -3.16714      0.04841        -0.007733      0.010846      0.013622
    -13.22809     -0.46246     -0.02557         0.358272     -0.046045     -0.013219
    -13.20834     -5.86869     -0.02560         0.005338      0.008849     -0.016107
     -0.04782     -5.81305      3.90400         0.005227      0.010707      0.000249
      0.04782     -5.81305     -3.90400         0.005090      0.010383      0.001182
     -6.78415     -4.44650      4.08051         0.005034      0.000652      0.002349
     -6.68850     -4.44650     -3.72750         0.004997      0.000913      0.002354
    -10.28863     -1.74495     -4.05769        -0.003911      0.001065     -0.005405
    -10.38428     -1.74495      3.75031        -0.003007      0.001375     -0.000109
     -9.46882     -4.37519      6.69255         0.002313     -0.003641     -0.002676
     -9.37317     -4.37519     -1.11546         0.003010     -0.010759     -0.002539
     -7.69961     -7.07674      1.13827         0.000514     -0.002517      0.000013
     -7.69961     -1.67365      1.13827         0.002515     -0.002368      0.000450
     -4.10246     -1.89495     -1.86871        -0.001994      0.000804     -0.014138
     -4.10246     -7.29805     -1.86871        -0.002288      0.001264     -0.014454
     -3.78145     -7.27380      1.91590        -0.004104      0.003121      0.006854
     -3.78145     -1.87070      1.91590        -0.003898      0.002643      0.006445
     -5.64781     -4.57979      0.20525         0.005547     -0.004060     -0.005961
     -5.55217     -4.57979     -7.60276         0.004779     -0.004233     -0.005773
     -1.92683     -4.36098     -0.13748         0.005855     -0.001401     -0.001351
     -1.92683     -9.76408     -0.13748         0.005693     -0.000070     -0.001045
    -11.42497     -1.87825     -0.18244        -0.157558      0.111827      0.024365
    -11.42497     -7.28134     -0.18244        -0.006129     -0.001284      0.008165
    -12.97032     -4.59650      1.89153        -0.000280     -0.001763      0.014686
    -12.87468     -4.59650     -5.91648        -0.017496      0.001065      0.013789
    -15.14596     -7.06253      0.16029        -0.008951     -0.002124      0.001570
    -15.14596     -1.65944      0.16029        -0.160336     -0.085293      0.015093
    -13.38698     -4.57225      5.91492        -0.011029      0.018860     -0.026236
    -13.29133     -4.57225     -1.89309         0.003246      0.000758     -0.005005
     -1.84466     -4.54216     -4.03505        -0.007686     -0.002860      0.004678
     -1.94031     -4.54216      3.77295        -0.007887     -0.002738      0.005515
    -16.96626     -4.40143      2.04636        -0.006736     -0.005644     -0.013178
    -16.96626      1.00167      2.04636        -0.009374     -0.005376     -0.012853
    -15.13247     -1.84061     -3.75014         0.008675     -0.001206     -0.004981
    -15.22812     -1.84061      4.05786         0.008493     -0.000318     -0.006321
     -0.10652     -1.69988     -2.02355         0.004627     -0.005755      0.012071
     -0.10652     -7.10298     -2.02355         0.006599     -0.005405      0.011496
     -7.74037     -1.72367     -2.08044        -0.009411      0.000745     -0.000796
     -7.74037     -7.12676     -2.08044        -0.005680      0.000561     -0.003544
     -9.33241     -4.42521      2.10325        -0.002343      0.004657     -0.000659
     -9.23677     -4.42521     -5.70476        -0.002150     -0.005066     -0.001689
 -----------------------------------------------------------------------------------
    total drift:                                0.016120      0.007631     -0.000071
```

## Frequencies at the wave vectors that the supercell holds, in THz

(0.500, 0.500, 0.000): 0.73 0.75 0.89 0.95 0.98 1.05 1.07 1.10 1.17 1.17 1.20 1.27 1.33 1.40 1.48 1.53 1.56 1.65 1.68 1.74 1.76 1.79 1.95 1.96 2.18 2.20 2.21 2.29 2.30 2.52 2.52 2.62 2.63 2.64 2.75 2.76 3.24 3.24 3.30 3.32 3.35 3.36 3.39 3.42 3.43 3.49 3.51 3.61 3.61 3.77 3.78 6.61 6.61 6.78 9.14 9.18 9.48 9.54 9.57 9.60 9.62 9.74 9.77

Further known sources of error: the phonons' missing dipole–dipole term.
